# Ordering by a cluster expansion and Monte Carlo: Sr6Ti3Ge2RuO18

DFT here is VASP in r²SCAN+rVV10.

## The cells

The lattice of Sr6Ti3Ge2RuO18 (F1), in its primitive cell (Å, degrees and fractional coordinates), with the shared sites' fillings Ti 0.5, Ge 0.333, Ru 0.167
Pm-3m; a 3.857, b 3.857, c 3.857, α 90.0, β 90.0, γ 90.0
O 0.500 0.500 0.000
O 0.000 0.500 0.500
O 0.500 0.000 0.500
Ti/Ge/Ru 0.500 0.500 0.500
Sr 0.000 0.000 0.000

The last line of VASP's OSZICAR on the fine mesh, in eV for the primitive cell
F1-1, 60 atoms: 1 F= -.81404532E+03 E0= -.81404532E+03  d E =-.559125E-11  mag=     3.9999
S12, 60 atoms: 1 F= -.81404341E+03 E0= -.81404341E+03  d E =-.859305E-10  mag=     4.0001
O9, 30 atoms: 1 F= -.40687949E+03 E0= -.40687146E+03  d E =-.160500E-01  mag=     2.0000
O11, 30 atoms: 1 F= -.40683925E+03 E0= -.40682223E+03  d E =-.340299E-01  mag=     2.0002
O13, 30 atoms: 1 F= -.40679226E+03 E0= -.40678698E+03  d E =-.105632E-01  mag=     2.0000
O14, 30 atoms: 1 F= -.40679374E+03 E0= -.40678368E+03  d E =-.201069E-01  mag=     2.0000
O16, 30 atoms: 1 F= -.40677411E+03 E0= -.40676621E+03  d E =-.158110E-01  mag=     2.0000
O17, 30 atoms: 1 F= -.40677058E+03 E0= -.40676267E+03  d E =-.158121E-01  mag=     1.9998
O18, 30 atoms: 1 F= -.40675913E+03 E0= -.40674973E+03  d E =-.188073E-01  mag=     2.0000
O20, 60 atoms: 1 F= -.81344505E+03 E0= -.81343691E+03  d E =-.162798E-01  mag=     4.0011
O21, 30 atoms: 1 F= -.40669505E+03 E0= -.40669505E+03  d E =-.276923E-12  mag=     2.0005
O23, 30 atoms: 1 F= -.40669733E+03 E0= -.40668953E+03  d E =-.156007E-01  mag=     1.9998
O24, 30 atoms: 1 F= -.40667017E+03 E0= -.40667017E+03  d E =-.461110E-14  mag=     2.0003
F1-SQS, 60 atoms: 1 F= -.81333396E+03 E0= -.81333396E+03  d E =-.132501E-10  mag=     4.0007
O26, 30 atoms: 1 F= -.40664956E+03 E0= -.40664014E+03  d E =-.188459E-01  mag=     1.9999
O30, 30 atoms: 1 F= -.40647450E+03 E0= -.40646654E+03  d E =-.159181E-01  mag=     2.0000
O31, 30 atoms: 1 F= -.40644086E+03 E0= -.40643496E+03  d E =-.117957E-01  mag=     2.0000

Orderings in DFT, in meV per atom from the lowest. Those without an earlier name are named O with their rank
| Ordering | Atoms | Space group | Volume (Å³/atom) | Gap in r²SCAN+rVV10 (eV) | DFT | Predicted with it left out |
| --- | --- | --- | --- | --- | --- | --- |
| F1-2 | 60 | Cc | 11.56 | 0.441 | 0.00 | 1.47 |
| F1-1 | 60 | P1 | 11.56 | 0.304 | 0.06 | 0.84 |
| S12 | 60 | Cm | 11.56 | 0.244 | 0.10 | 1.11 |
| F1-1, relaxed again | 60 | P1 | 11.56 | 0.290 | 0.18 | 0.82 |
| F1-3 | 60 | P-1 | 11.57 | 0.431 | 0.55 | 1.40 |
| S19 | 60 | Cm | 11.58 | 0.249 | 1.36 | 1.59 |
| S8 | 30 | C2/m | 11.55 | 0.000 | 1.57 | 0.87 |
| S110 | 60 | Cm | 11.57 | 0.168 | 4.32 | 6.34 |
| O9 | 30 | P4 | 11.56 | 0.000 | 5.10 | 3.82 |
| F1-15 | 60 | P1 | 11.57 | 0.392 | 6.41 | 8.46 |
| O11 | 30 | P4 | 11.56 | 0.000 | 6.74 | 3.85 |
| F1-6 | 60 | P1 | 11.58 | 0.260 | 7.84 | 8.30 |
| O13 | 30 | Cmmm | 11.57 | 0.000 | 7.92 | 7.04 |
| O14 | 30 | P1 | 11.56 | 0.000 | 8.03 | 8.50 |
| S259 | 60 | P-1 | 11.57 | 0.164 | 8.33 | 8.27 |
| O16 | 30 | P1 | 11.56 | 0.000 | 8.61 | 7.18 |
| O17 | 30 | P-1 | 11.57 | 0.000 | 8.73 | 7.16 |
| O18 | 30 | Cmmm | 11.58 | 0.000 | 9.16 | 7.14 |
| O19 | 60 | P1 | 11.57 | 0.272 | 9.28 | 9.01 |
| O20 | 60 | P1 | 11.57 | 0.000 | 10.20 | 10.04 |
| O21 | 30 | C2/m | 11.59 | 0.335 | 10.98 | 12.22 |
| S545 | 60 | Cm | 11.58 | 0.244 | 11.01 | 11.13 |
| O23 | 30 | P1 | 11.58 | 0.000 | 11.17 | 9.82 |
| O24 | 30 | C2/m | 11.60 | 0.377 | 11.81 | 12.03 |
| F1-SQS | 60 | P1 | 11.58 | 0.462 | 11.92 | 14.76 |
| O26 | 30 | Cm | 11.58 | 0.000 | 12.81 | 10.52 |
| O27 | 60 | Cm | 11.57 | 0.322 | 12.99 | 14.75 |
| F1-156 | 60 | P1 | 11.59 | 0.436 | 13.35 | 14.34 |
| O29 | 60 | P1 | 11.59 | 0.244 | 13.86 | 14.32 |
| O30 | 30 | P1 | 11.59 | 0.000 | 18.60 | 16.73 |
| O31 | 30 | P2/m | 11.59 | 0.000 | 19.65 | 17.71 |

## The lowest new orderings as DFT relaxed them

O9: a 5.457, b 5.471, c 11.617, α 90.0, β 90.0, γ 90.0
O 0.248 0.253 0.502
O 0.001 0.498 0.664
O 0.247 0.746 0.502
Ge 0.001 0.499 0.502
Sr 0.501 0.499 0.667
O 0.754 0.744 0.502
O 0.501 0.999 0.670
O 0.755 0.252 0.502
Ti 0.501 0.999 0.503
Sr 0.001 0.999 0.668
O 0.264 0.266 0.168
O 0.001 0.498 0.340
O 0.235 0.760 0.168
Ti 0.001 0.498 0.170
Sr 0.501 0.498 0.338
O 0.738 0.731 0.168
O 0.501 0.998 0.336
O 0.767 0.237 0.168
Ru 0.501 0.998 0.167
Sr 0.001 0.998 0.337
O 0.251 0.241 0.833
O 0.001 0.499 0.998
O 0.259 0.749 0.833
Ti 0.001 0.499 0.833
Sr 0.501 0.498 0.998
O 0.751 0.757 0.833
O 0.501 0.998 0.995
O 0.743 0.248 0.833
Ge 0.501 0.999 0.832
Sr 0.001 0.998 0.999
Energy 5.10 meV per atom.

O11: a 5.457, b 5.457, c 11.647, α 90.0, β 90.0, γ 90.0
O 0.242 0.751 0.502
O 0.000 0.000 0.668
O 0.249 0.242 0.502
Ge 0.000 0.000 0.502
Sr 0.500 0.000 0.668
O 0.758 0.249 0.502
O 0.500 0.500 0.668
O 0.751 0.758 0.502
Ti 0.500 0.500 0.502
Sr 0.000 0.500 0.668
O 0.267 0.772 0.168
O 0.000 0.000 0.339
O 0.228 0.267 0.168
Ti 0.000 0.000 0.168
Sr 0.500 0.000 0.338
O 0.733 0.228 0.168
O 0.500 0.500 0.337
O 0.772 0.733 0.168
Ru 0.500 0.500 0.168
Sr 0.000 0.500 0.338
O 0.245 0.753 0.833
O 0.000 0.000 0.996
O 0.247 0.245 0.833
Ge 0.000 0.000 0.832
Sr 0.500 0.000 0.998
O 0.755 0.247 0.833
O 0.500 0.500 0.999
O 0.753 0.755 0.833
Ti 0.500 0.500 0.833
Sr 0.000 0.500 0.998
Energy 6.74 meV per atom.

O13: a 3.892, b 7.717, c 12.187, α 71.5, β 90.0, γ 90.0
O 0.000 0.831 0.337
O 0.500 0.088 0.334
O 0.500 0.915 0.170
Ti 0.500 0.832 0.336
Sr 0.000 0.168 0.169
O 0.000 0.334 0.332
O 0.500 0.579 0.334
O 0.500 0.415 0.170
Ge 0.500 0.333 0.334
Sr 0.000 0.663 0.169
O 0.000 0.169 0.663
O 0.500 0.421 0.666
O 0.500 0.252 0.496
Ti 0.500 0.168 0.664
Sr 0.000 0.500 0.500
O 0.000 0.000 0.000
O 0.500 0.253 0.000
O 0.500 0.085 0.830
Ru 0.500 0.000 0.000
Sr 0.000 0.337 0.831
O 0.000 0.666 0.668
O 0.500 0.912 0.666
O 0.500 0.748 0.504
Ge 0.500 0.667 0.666
Sr 0.000 0.000 0.500
O 0.000 0.500 0.000
O 0.500 0.747 0.000
O 0.500 0.585 0.830
Ti 0.500 0.500 0.000
Sr 0.000 0.832 0.831
Energy 7.92 meV per atom.

O14: a 5.463, b 5.464, c 13.418, α 90.0, β 90.0, γ 120.0
O 0.162 0.835 0.169
O 0.993 0.494 0.000
O 0.493 0.998 0.997
Ru 0.330 0.666 0.084
Sr 0.997 0.999 1.000
O 0.497 0.500 0.500
O 0.335 0.165 0.338
O 0.823 0.657 0.336
Ge 0.664 0.333 0.419
Sr 0.330 0.666 0.338
O 0.827 0.169 0.338
O 0.669 0.839 0.169
O 0.166 0.332 0.171
Ti 0.997 1.000 0.254
Sr 0.664 0.333 0.170
O 0.167 0.829 0.663
O 0.999 0.504 0.499
O 0.501 0.001 0.501
Ge 0.330 0.666 0.582
Sr 0.997 0.999 0.500
O 0.497 0.498 0.999
O 0.331 0.170 0.830
O 0.835 0.670 0.832
Ti 0.664 0.333 0.915
Sr 0.330 0.666 0.830
O 0.831 0.166 0.831
O 0.655 0.826 0.664
O 0.164 0.338 0.662
Ti 0.997 1.000 0.747
Sr 0.664 0.333 0.663
Energy 8.03 meV per atom.

O16: a 5.459, b 5.460, c 12.263, α 102.9, β 102.9, γ 90.0
O 0.328 0.339 0.169
O 0.327 0.830 0.169
O 0.497 0.002 0.002
Ti 0.580 0.083 0.166
Sr 0.998 0.001 0.002
O 0.835 0.829 0.168
O 0.836 0.338 0.168
O 0.002 0.502 0.006
Ge 0.083 0.585 0.170
Sr 0.498 0.501 0.002
O 0.001 0.995 0.500
O 0.001 0.503 0.499
O 0.163 0.668 0.334
Ge 0.247 0.749 0.498
Sr 0.664 0.667 0.334
O 0.168 0.167 0.833
O 0.164 0.671 0.834
O 0.329 0.830 0.661
Ti 0.412 0.915 0.831
Sr 0.829 0.832 0.664
O 0.493 0.503 0.499
O 0.493 0.995 0.499
O 0.665 0.166 0.334
Ti 0.747 0.249 0.498
Sr 0.164 0.167 0.334
O 0.660 0.667 0.834
O 0.664 0.162 0.834
O 0.829 0.334 0.666
Ru 0.914 0.417 0.834
Sr 0.329 0.332 0.664
Energy 8.61 meV per atom.

O17: a 5.454, b 5.467, c 12.263, α 102.9, β 102.8, γ 90.0
O 0.328 0.339 0.169
O 0.327 0.830 0.168
O 0.497 0.002 0.003
Ti 0.581 0.084 0.168
Sr 0.999 0.001 0.003
O 0.835 0.829 0.167
O 0.836 0.337 0.168
O 0.002 0.502 0.005
Ge 0.082 0.585 0.169
Sr 0.499 0.501 0.002
O 0.993 0.004 0.500
O 0.993 0.495 0.499
O 0.161 0.666 0.331
Ti 0.247 0.749 0.499
Sr 0.664 0.666 0.333
O 0.167 0.166 0.833
O 0.163 0.672 0.833
O 0.331 0.831 0.664
Ti 0.414 0.917 0.833
Sr 0.829 0.832 0.664
O 0.501 0.495 0.498
O 0.501 0.003 0.499
O 0.667 0.167 0.336
Ge 0.747 0.248 0.498
Sr 0.164 0.167 0.334
O 0.660 0.668 0.834
O 0.665 0.162 0.834
O 0.826 0.332 0.662
Ru 0.914 0.417 0.834
Sr 0.330 0.332 0.665
Energy 8.73 meV per atom.

O18: a 5.464, b 7.725, c 8.669, α 90.0, β 71.6, γ 90.0
O 0.167 0.250 0.500
O 0.667 0.250 0.500
O 0.835 0.994 0.665
Ti 0.834 0.250 0.666
Sr 0.999 0.996 0.336
O 0.167 0.750 0.500
O 0.667 0.750 0.500
O 0.835 0.506 0.664
Ge 0.834 0.750 0.666
Sr 0.999 0.505 0.336
O 0.503 0.250 0.831
O 0.000 0.250 0.831
O 0.168 0.997 0.000
Ru 0.167 0.250 0.000
Sr 0.336 0.996 0.664
O 0.831 0.250 0.169
O 0.334 0.250 0.169
O 0.499 0.994 0.335
Ti 0.500 0.250 0.334
Sr 0.667 0.998 0.000
O 0.507 0.750 0.830
O 0.998 0.750 0.830
O 0.167 0.504 0.000
Ti 0.167 0.750 0.000
Sr 0.336 0.505 0.664
O 0.828 0.750 0.170
O 0.337 0.750 0.170
O 0.500 0.506 0.336
Ge 0.501 0.750 0.334
Sr 0.667 0.503 0.000
Energy 9.16 meV per atom.

O21: a 6.704, b 6.704, c 8.645, α 104.9, β 104.9, γ 70.6
O 0.755 0.245 0.500
O 0.412 0.412 0.669
O 0.666 0.666 0.669
Ru 0.500 0.500 0.500
Sr 0.834 0.332 0.834
O 0.245 0.755 0.500
O 0.912 0.912 0.670
O 0.165 0.165 0.670
Ti 0.000 0.000 0.500
Sr 0.332 0.834 0.834
O 0.924 0.412 0.165
O 0.588 0.588 0.331
O 0.835 0.835 0.330
Ti 0.668 0.668 0.166
Sr 0.000 0.500 0.500
O 0.412 0.924 0.165
O 0.088 0.088 0.330
O 0.334 0.334 0.331
Ge 0.164 0.164 0.164
Sr 0.500 0.000 0.500
O 0.076 0.588 0.835
O 0.752 0.752 0.995
O 0.000 0.000 0.000
Ge 0.836 0.836 0.836
Sr 0.166 0.668 0.166
O 0.588 0.076 0.835
O 0.248 0.248 0.005
O 0.500 0.500 0.000
Ti 0.332 0.332 0.834
Sr 0.668 0.166 0.166
Energy 10.98 meV per atom.

O23: a 5.466, b 6.701, c 9.481, α 90.0, β 90.1, γ 90.2
O 0.255 0.666 0.580
O 0.747 0.664 0.580
O 0.498 0.342 0.662
Ge 0.499 0.503 0.498
Sr 0.500 0.666 0.833
O 0.749 0.336 0.417
O 0.250 0.337 0.417
O 0.002 0.008 0.497
Ge 0.001 0.170 0.335
Sr 1.000 0.335 0.663
O 0.246 0.007 0.254
O 0.754 0.006 0.254
O 0.500 0.665 0.337
Ti 0.502 0.837 0.171
Sr 0.500 0.007 0.499
O 0.750 0.668 0.086
O 0.249 0.670 0.086
O 0.999 0.332 0.173
Ti 0.003 0.502 0.003
Sr 0.001 0.667 0.335
O 0.246 0.336 0.920
O 0.749 0.334 0.918
O 0.502 0.999 0.003
Ru 0.500 0.168 0.834
Sr 0.501 0.335 0.172
O 0.755 0.998 0.747
O 0.251 0.999 0.750
O 1.000 0.667 0.833
Ti 0.997 0.832 0.664
Sr 0.001 0.001 0.003
Energy 11.17 meV per atom.

O24: a 6.703, b 6.703, c 8.644, α 75.2, β 75.2, γ 70.6
O 0.171 0.671 0.331
O 0.745 0.755 0.500
O 0.918 0.418 0.330
Ru 0.000 0.500 0.500
Sr 0.834 0.833 0.165
O 0.673 0.173 0.330
O 0.255 0.245 0.500
O 0.418 0.918 0.331
Ti 0.500 0.000 0.500
Sr 0.333 0.334 0.165
O 0.327 0.827 0.670
O 0.920 0.908 0.835
O 0.082 0.582 0.670
Ge 0.167 0.667 0.837
Sr 0.000 0.000 0.500
O 0.829 0.329 0.669
O 0.408 0.420 0.835
O 0.582 0.082 0.669
Ti 0.667 0.167 0.834
Sr 0.500 0.500 0.500
O 0.500 0.000 0.000
O 0.080 0.092 0.165
O 0.248 0.748 0.998
Ti 0.333 0.833 0.166
Sr 0.166 0.167 0.835
O 0.000 0.500 0.000
O 0.592 0.580 0.165
O 0.752 0.252 0.002
Ge 0.833 0.333 0.163
Sr 0.667 0.666 0.835
Energy 11.81 meV per atom.

O26: a 5.457, b 8.658, c 8.658, α 66.4, β 108.4, γ 108.4
O 0.416 0.250 0.081
O 0.915 0.250 0.081
O 0.167 0.004 0.330
Ti 0.251 0.252 0.250
Sr 0.999 1.000 0.999
O 0.080 0.251 0.418
O 0.589 0.251 0.418
O 0.835 0.004 0.665
Ge 0.915 0.248 0.583
Sr 0.665 1.000 0.330
O 0.751 0.248 0.746
O 0.243 0.248 0.746
O 0.496 0.994 0.999
Ti 0.581 0.249 0.913
Sr 0.334 0.002 0.665
O 0.251 0.750 0.242
O 0.741 0.750 0.242
O 0.997 0.492 0.502
Ru 0.082 0.750 0.415
Sr 0.833 0.500 0.167
O 0.916 0.751 0.583
O 0.418 0.751 0.583
O 0.665 0.499 0.831
Ti 0.751 0.751 0.751
Sr 0.499 0.500 0.497
O 0.579 0.749 0.917
O 0.087 0.749 0.917
O 0.334 0.505 0.162
Ge 0.414 0.750 0.078
Sr 0.165 0.498 0.831
Energy 12.81 meV per atom.

O30: a 5.479, b 5.482, c 12.201, α 102.9, β 102.9, γ 90.1
O 0.846 0.323 0.674
O 0.488 0.010 0.501
O 0.520 0.510 0.510
Ti 0.751 0.250 0.503
Sr 0.335 0.335 0.673
O 0.656 0.177 0.333
O 0.339 0.825 0.167
O 0.321 0.320 0.158
Ti 0.582 0.081 0.166
Sr 0.165 0.164 0.333
O 0.322 0.853 0.675
O 0.013 0.488 0.503
O 0.981 0.989 0.494
Ru 0.251 0.749 0.502
Sr 0.837 0.836 0.673
O 0.175 0.652 0.332
O 0.825 0.338 0.165
O 0.841 0.841 0.172
Ti 0.082 0.580 0.164
Sr 0.666 0.665 0.333
O 0.987 0.508 0.995
O 0.669 0.163 0.836
O 0.660 0.659 0.827
Ge 0.916 0.415 0.834
Sr 0.497 0.497 0.997
O 0.506 0.984 0.995
O 0.163 0.668 0.834
O 0.173 0.173 0.843
Ge 0.416 0.916 0.836
Sr 0.997 0.996 0.997
Energy 18.60 meV per atom.

O31: a 3.885, b 8.615, c 10.927, α 108.0, β 90.0, γ 90.0
O 0.000 0.840 0.832
O 0.000 0.835 0.083
O 0.500 0.668 0.917
Ti 0.000 0.668 0.917
Sr 0.500 0.005 1.000
O 0.000 0.838 0.332
O 0.000 0.839 0.589
O 0.500 0.668 0.417
Ru 0.000 0.668 0.417
Sr 0.500 0.002 0.504
O 0.000 0.499 0.502
O 0.000 0.502 0.751
O 0.500 0.330 0.586
Ti 0.000 0.333 0.585
Sr 0.500 0.672 0.668
O 0.000 0.162 0.671
O 0.000 0.169 0.917
O 0.500 0.002 0.753
Ge 0.000 0.004 0.754
Sr 0.500 0.332 0.835
O 0.000 0.497 0.002
O 0.000 0.497 0.245
O 0.500 0.335 0.081
Ge 0.000 0.333 0.081
Sr 0.500 0.665 0.166
O 0.000 0.174 0.164
O 0.000 0.168 0.417
O 0.500 0.007 0.248
Ti 0.000 0.003 0.250
Sr 0.500 0.335 0.330
Energy 19.65 meV per atom.

## Every temperature

Canonical Monte Carlo (mchammer), cooling 16 boxes of 12×12×12 cells with 1728 shared sites, for about 51 kept sweeps at each temperature. Energies are from the lowest ordering in DFT, and ± is the standard error over the boxes. Vibrations are left out. The random limit has 14.38 meV per atom (± 0.63 over refits, in its height over the lowest ordering's fitted energy), and an entropy of 0.2023 k per atom, from which the rest is integrated. Its error grows on cooling, and can take it below zero
| T (K) | Energy (meV/atom) | Heat capacity (k per shared site) | Entropy (k/atom) | Free energy (meV/atom) |
| --- | --- | --- | --- | --- |
| 40000 | 13.94 ± 0.01 | 0.000 ± 0.000 | 0.2022 | −683.09 |
| 16000 | 13.69 ± 0.01 | 0.001 ± 0.000 | 0.2021 | −264.95 |
| 9000 | 13.40 ± 0.01 | 0.004 ± 0.000 | 0.2018 | −143.10 |
| 6000 | 13.03 ± 0.01 | 0.009 ± 0.001 | 0.2012 | −91.00 |
| 4000 | 12.50 ± 0.01 | 0.023 ± 0.001 | 0.1999 | −56.41 |
| 3000 | 11.93 ± 0.01 | 0.048 ± 0.004 | 0.1980 | −39.25 |
| 2400 | 11.37 ± 0.01 | 0.058 ± 0.005 | 0.1956 | −29.07 |
| 2000 | 10.75 ± 0.02 | 0.121 ± 0.008 | 0.1923 | −22.38 |
| 1700 | 10.06 ± 0.03 | 0.152 ± 0.011 | 0.1879 | −17.46 |
| 1450 | 9.11 ± 0.01 | 0.289 ± 0.017 | 0.1808 | −13.49 |
| 1354 | 8.60 ± 0.01 | 0.337 ± 0.018 | 0.1766 | −12.01 |
| 1302 | 8.22 ± 0.02 | 0.423 ± 0.024 | 0.1733 | −11.22 |
| 1250 | 7.80 ± 0.02 | 0.500 ± 0.026 | 0.1695 | −10.46 |
| 1200 | 7.26 ± 0.03 | 0.621 ± 0.026 | 0.1643 | −9.74 |
| 1145 | 6.48 ± 0.05 | 0.940 ± 0.036 | 0.1566 | −8.98 |
| 1093 | 5.12 ± 0.08 | 1.411 ± 0.097 | 0.1425 | −8.30 |
| 1050 | 3.87 ± 0.04 | 1.276 ± 0.101 | 0.1290 | −7.80 |
| 989 | 2.51 ± 0.03 | 1.007 ± 0.076 | 0.1135 | −7.16 |
| 937 | 1.67 ± 0.03 | 0.776 ± 0.064 | 0.1033 | −6.68 |
| 900 | 1.17 ± 0.03 | 0.651 ± 0.049 | 0.0971 | −6.36 |
| 833 | 0.48 ± 0.02 | 0.457 ± 0.033 | 0.0878 | −5.82 |
| 780 | 0.06 ± 0.01 | 0.294 ± 0.020 | 0.0818 | −5.43 |
| 680 | −0.45 ± 0.01 | 0.175 ± 0.017 | 0.0736 | −4.76 |
| 600 | −0.75 ± 0.01 | 0.163 ± 0.016 | 0.0682 | −4.27 |
| 520 | −0.99 ± 0.01 | 0.101 ± 0.006 | 0.0631 | −3.82 |
| 450 | −1.15 ± 0.01 | 0.084 ± 0.009 | 0.0592 | −3.45 |
| 390 | −1.31 ± 0.01 | 0.080 ± 0.009 | 0.0549 | −3.15 |
| 340 | −1.40 ± 0.01 | 0.086 ± 0.011 | 0.0521 | −2.92 |
| 300 | −1.49 ± 0.01 | 0.057 ± 0.006 | 0.0485 | −2.75 |
| 260 | −1.54 ± 0.01 | 0.049 ± 0.006 | 0.0464 | −2.58 |
| 225 | −1.60 ± 0.01 | 0.048 ± 0.006 | 0.0436 | −2.45 |
| 195 | −1.65 ± 0.01 | 0.038 ± 0.005 | 0.0409 | −2.34 |
| 170 | −1.68 ± 0.00 | 0.031 ± 0.006 | 0.0392 | −2.25 |
| 145 | −1.71 ± 0.00 | 0.020 ± 0.002 | 0.0371 | −2.17 |
| 125 | −1.73 ± 0.00 | 0.029 ± 0.006 | 0.0354 | −2.11 |
| 105 | −1.75 ± 0.00 | 0.035 ± 0.005 | 0.0329 | −2.05 |
| 90 | −1.77 ± 0.00 | 0.031 ± 0.006 | 0.0310 | −2.01 |
| 75 | −1.78 ± 0.00 | 0.027 ± 0.003 | 0.0289 | −1.97 |
| 62 | −1.79 ± 0.00 | 0.020 ± 0.002 | 0.0269 | −1.94 |
| 50 | −1.80 ± 0.00 | 0.022 ± 0.003 | 0.0252 | −1.91 |
| 40 | −1.81 ± 0.00 | 0.022 ± 0.003 | 0.0232 | −1.89 |

Order of Ti/Ge/Ru in those boxes. α is the Warren–Cowley parameter of a shell, with its number of neighbours: negative where unlike neighbours are commoner than by chance. The strongest wave's share of the occupations' variance, and the correlation beyond a quarter of the box along each axis (a root mean square), are near 0 without long-range order
| T (K) | α at 3.86 Å (6) | α at 5.46 Å (12) | α at 6.68 Å (8) | α at 7.71 Å (6) | α at 8.63 Å (24) | Strongest wave | Far along a | Far along b | Far along c |
| --- | --- | --- | --- | --- | --- | --- | --- | --- | --- |
| 40000 | −0.005 | 0.000 | −0.002 | −0.002 | 0.000 | 0.006 | 0.02 | 0.02 | 0.02 |
| 16000 | −0.007 | 0.000 | 0.000 | −0.002 | 0.000 | 0.006 | 0.02 | 0.02 | 0.02 |
| 9000 | −0.014 | 0.001 | 0.000 | −0.001 | 0.000 | 0.006 | 0.02 | 0.02 | 0.02 |
| 6000 | −0.021 | 0.004 | 0.000 | 0.000 | −0.001 | 0.006 | 0.02 | 0.02 | 0.02 |
| 4000 | −0.030 | 0.010 | −0.002 | 0.002 | 0.000 | 0.007 | 0.02 | 0.02 | 0.02 |
| 3000 | −0.040 | 0.018 | 0.000 | 0.002 | −0.001 | 0.007 | 0.02 | 0.02 | 0.02 |
| 2400 | −0.050 | 0.028 | −0.005 | 0.006 | −0.001 | 0.007 | 0.02 | 0.02 | 0.02 |
| 2000 | −0.059 | 0.041 | −0.007 | 0.012 | −0.003 | 0.008 | 0.02 | 0.02 | 0.02 |
| 1700 | −0.071 | 0.058 | −0.009 | 0.022 | −0.004 | 0.009 | 0.02 | 0.02 | 0.02 |
| 1450 | −0.085 | 0.088 | −0.018 | 0.040 | −0.010 | 0.013 | 0.02 | 0.02 | 0.02 |
| 1354 | −0.092 | 0.104 | −0.022 | 0.051 | −0.013 | 0.015 | 0.02 | 0.02 | 0.02 |
| 1302 | −0.096 | 0.119 | −0.025 | 0.061 | −0.016 | 0.017 | 0.03 | 0.03 | 0.03 |
| 1250 | −0.103 | 0.137 | −0.031 | 0.076 | −0.021 | 0.020 | 0.03 | 0.03 | 0.03 |
| 1200 | −0.110 | 0.161 | −0.038 | 0.096 | −0.028 | 0.027 | 0.03 | 0.04 | 0.03 |
| 1145 | −0.124 | 0.199 | −0.055 | 0.133 | −0.045 | 0.042 | 0.05 | 0.05 | 0.05 |
| 1093 | −0.163 | 0.281 | −0.110 | 0.219 | −0.104 | 0.112 | 0.12 | 0.12 | 0.12 |
| 1050 | −0.209 | 0.361 | −0.176 | 0.308 | −0.177 | 0.199 | 0.21 | 0.20 | 0.20 |
| 989 | −0.254 | 0.446 | −0.240 | 0.397 | −0.245 | 0.281 | 0.29 | 0.28 | 0.29 |
| 937 | −0.278 | 0.498 | −0.273 | 0.451 | −0.281 | 0.324 | 0.33 | 0.33 | 0.33 |
| 900 | −0.295 | 0.529 | −0.297 | 0.483 | −0.306 | 0.353 | 0.36 | 0.36 | 0.36 |
| 833 | −0.310 | 0.570 | −0.318 | 0.524 | −0.329 | 0.382 | 0.39 | 0.40 | 0.38 |
| 780 | −0.319 | 0.596 | −0.331 | 0.549 | −0.344 | 0.400 | 0.41 | 0.41 | 0.41 |
| 680 | −0.317 | 0.627 | −0.333 | 0.577 | −0.347 | 0.412 | 0.42 | 0.42 | 0.42 |
| 600 | −0.310 | 0.646 | −0.330 | 0.593 | −0.346 | 0.418 | 0.42 | 0.43 | 0.43 |
| 520 | −0.300 | 0.660 | −0.323 | 0.604 | −0.341 | 0.419 | 0.42 | 0.43 | 0.43 |
| 450 | −0.287 | 0.669 | −0.313 | 0.610 | −0.332 | 0.415 | 0.42 | 0.43 | 0.43 |
| 390 | −0.269 | 0.678 | −0.297 | 0.615 | −0.317 | 0.410 | 0.42 | 0.43 | 0.42 |
| 340 | −0.259 | 0.683 | −0.288 | 0.616 | −0.310 | 0.405 | 0.41 | 0.42 | 0.42 |
| 300 | −0.246 | 0.688 | −0.276 | 0.617 | −0.300 | 0.401 | 0.40 | 0.42 | 0.42 |
| 260 | −0.238 | 0.690 | −0.269 | 0.616 | −0.293 | 0.397 | 0.40 | 0.41 | 0.42 |
| 225 | −0.228 | 0.693 | −0.261 | 0.615 | −0.287 | 0.394 | 0.40 | 0.41 | 0.42 |
| 195 | −0.220 | 0.695 | −0.254 | 0.615 | −0.280 | 0.389 | 0.39 | 0.41 | 0.41 |
| 170 | −0.216 | 0.697 | −0.249 | 0.613 | −0.276 | 0.387 | 0.39 | 0.40 | 0.41 |
| 145 | −0.211 | 0.698 | −0.245 | 0.611 | −0.272 | 0.385 | 0.39 | 0.40 | 0.41 |
| 125 | −0.208 | 0.699 | −0.242 | 0.610 | −0.270 | 0.383 | 0.39 | 0.40 | 0.40 |
| 105 | −0.205 | 0.701 | −0.239 | 0.607 | −0.266 | 0.378 | 0.39 | 0.40 | 0.40 |
| 90 | −0.203 | 0.702 | −0.237 | 0.605 | −0.264 | 0.375 | 0.38 | 0.39 | 0.40 |
| 75 | −0.202 | 0.703 | −0.235 | 0.601 | −0.261 | 0.372 | 0.38 | 0.39 | 0.40 |
| 62 | −0.201 | 0.703 | −0.233 | 0.597 | −0.260 | 0.370 | 0.38 | 0.39 | 0.40 |
| 50 | −0.201 | 0.703 | −0.232 | 0.594 | −0.259 | 0.369 | 0.38 | 0.39 | 0.40 |
| 40 | −0.200 | 0.704 | −0.232 | 0.592 | −0.258 | 0.369 | 0.38 | 0.39 | 0.39 |

The three sizes side by side, as 6×6×6 / 6×12×12 / 12×12×12 cells, with about 2667 / 170 / 51 kept sweeps at each temperature. A larger box whose energy stays above a smaller one's may have fallen out of equilibrium, and its entropy is then too high
| T (K) | Energy (meV/atom) | Heat capacity (k per shared site) | Strongest wave of Ti/Ge/Ru |
| --- | --- | --- | --- |
| 40000 | 13.94 / 13.95 / 13.94 | 0.00 / 0.00 / 0.00 | 0.04 / 0.01 / 0.01 |
| 16000 | 13.71 / 13.69 / 13.69 | 0.00 / 0.00 / 0.00 | 0.04 / 0.01 / 0.01 |
| 9000 | 13.40 / 13.40 / 13.40 | 0.00 / 0.00 / 0.00 | 0.04 / 0.01 / 0.01 |
| 6000 | 13.05 / 13.04 / 13.03 | 0.01 / 0.01 / 0.01 | 0.04 / 0.01 / 0.01 |
| 4000 | 12.55 / 12.53 / 12.50 | 0.02 / 0.02 / 0.02 | 0.04 / 0.01 / 0.01 |
| 3000 | 12.01 / 11.98 / 11.93 | 0.04 / 0.04 / 0.05 | 0.04 / 0.01 / 0.01 |
| 2400 | 11.44 / 11.37 / 11.37 | 0.07 / 0.07 / 0.06 | 0.04 / 0.01 / 0.01 |
| 2000 | 10.80 / 10.77 / 10.75 | 0.11 / 0.11 / 0.12 | 0.04 / 0.01 / 0.01 |
| 1700 | 10.14 / 10.09 / 10.06 | 0.17 / 0.15 / 0.15 | 0.05 / 0.02 / 0.01 |
| 1450 | 9.28 / 9.14 / 9.11 | 0.25 / 0.28 / 0.29 | 0.06 / 0.02 / 0.01 |
| 1354 | 8.82 / 8.58 / 8.60 | 0.33 / 0.38 / 0.34 | 0.06 / 0.03 / 0.01 |
| 1302 | 8.50 / 8.27 / 8.22 | 0.40 / 0.44 / 0.42 | 0.07 / 0.03 / 0.02 |
| 1250 | 8.16 / 7.83 / 7.80 | 0.47 / 0.50 / 0.50 | 0.08 / 0.03 / 0.02 |
| 1200 | 7.66 / 7.32 / 7.26 | 0.61 / 0.75 / 0.62 | 0.09 / 0.04 / 0.03 |
| 1145 | 7.03 / 6.36 / 6.48 | 0.85 / 1.09 / 0.94 | 0.12 / 0.07 / 0.04 |
| 1093 | 6.09 / 5.18 / 5.12 | 1.13 / 1.58 / 1.41 | 0.17 / 0.12 / 0.11 |
| 1050 | 5.09 / 3.89 / 3.87 | 1.24 / 1.54 / 1.28 | 0.23 / 0.19 / 0.20 |
| 989 | 3.74 / 2.50 / 2.51 | 1.11 / 1.04 / 1.01 | 0.31 / 0.28 / 0.28 |
| 937 | 2.95 / 1.62 / 1.67 | 0.93 / 0.79 / 0.78 | 0.36 / 0.32 / 0.32 |
| 900 | 2.37 / 1.13 / 1.17 | 0.76 / 0.65 / 0.65 | 0.39 / 0.35 / 0.35 |
| 833 | 1.58 / 0.49 / 0.48 | 0.54 / 0.48 / 0.46 | 0.43 / 0.38 / 0.38 |
| 780 | 1.18 / 0.08 / 0.06 | 0.44 / 0.38 / 0.29 | 0.45 / 0.40 / 0.40 |
| 680 | 0.53 / −0.46 / −0.45 | 0.28 / 0.25 / 0.18 | 0.48 / 0.41 / 0.41 |
| 600 | 0.19 / −0.73 / −0.75 | 0.23 / 0.18 / 0.16 | 0.49 / 0.41 / 0.42 |
| 520 | −0.09 / −0.95 / −0.99 | 0.19 / 0.15 / 0.10 | 0.49 / 0.42 / 0.42 |
| 450 | −0.29 / −1.15 / −1.15 | 0.16 / 0.13 / 0.08 | 0.49 / 0.41 / 0.42 |
| 390 | −0.45 / −1.27 / −1.31 | 0.15 / 0.12 / 0.08 | 0.48 / 0.41 / 0.41 |
| 340 | −0.57 / −1.39 / −1.40 | 0.14 / 0.11 / 0.09 | 0.48 / 0.40 / 0.41 |
| 300 | −0.68 / −1.46 / −1.49 | 0.13 / 0.08 / 0.06 | 0.47 / 0.40 / 0.40 |
| 260 | −0.75 / −1.53 / −1.54 | 0.12 / 0.08 / 0.05 | 0.46 / 0.40 / 0.40 |
| 225 | −0.83 / −1.59 / −1.60 | 0.10 / 0.06 / 0.05 | 0.46 / 0.39 / 0.39 |
| 195 | −0.88 / −1.63 / −1.65 | 0.09 / 0.07 / 0.04 | 0.45 / 0.39 / 0.39 |
| 170 | −0.91 / −1.66 / −1.68 | 0.09 / 0.05 / 0.03 | 0.45 / 0.38 / 0.39 |
| 145 | −0.98 / −1.70 / −1.71 | 0.10 / 0.04 / 0.02 | 0.43 / 0.38 / 0.38 |
| 125 | −1.00 / −1.71 / −1.73 | 0.09 / 0.03 / 0.03 | 0.43 / 0.38 / 0.38 |
| 105 | −1.04 / −1.73 / −1.75 | 0.10 / 0.05 / 0.03 | 0.43 / 0.37 / 0.38 |
| 90 | −1.06 / −1.75 / −1.77 | 0.06 / 0.06 / 0.03 | 0.42 / 0.37 / 0.38 |
| 75 | −1.08 / −1.76 / −1.78 | 0.04 / 0.04 / 0.03 | 0.42 / 0.37 / 0.37 |
| 62 | −1.09 / −1.78 / −1.79 | 0.03 / 0.03 / 0.02 | 0.42 / 0.37 / 0.37 |
| 50 | −1.10 / −1.78 / −1.80 | 0.03 / 0.02 / 0.02 | 0.42 / 0.36 / 0.37 |
| 40 | −1.10 / −1.79 / −1.81 | 0.02 / 0.02 / 0.02 | 0.42 / 0.36 / 0.37 |
